# A search for the first reaction for S2: Sr3V5F26

Its self-consistent runs, the preliminary ones and those for corrections included. Energies and band edges depend on the cutoff and k-points, and different programs and functionals share no zero
| Program | Functional | Cutoff (eV) | Cell | Å³/atom | k-points | Energy (eV) | Pressure (GPa) | Largest force (eV/Å) |
| --- | --- | --- | --- | --- | --- | --- | --- | --- |
| VASP | r2scan+rvv10 (spin) | 500 | V2F8 | 12.833 | 16 | −85.36349 |  | 0.4376 |
| VASP | r2scan+rvv10 (spin) | 600 | V2F8 | 11.940 | 10 | −85.44830 | 0.028 | 0.0085 |
| VASP | r2scan+rvv10 | 500 | V2F8 | 11.940 | 16 | −84.23731 |  | 0.2107 |
| VASP | r2scan+rvv10 (spin) | 500 | V2F8 | 11.940 | 16 | −85.43531 |  | 0.0118 |
| VASP | r2scan+rvv10 (spin) | 500 | V2F8 | 11.940 | 16 | −85.44695 |  | 0.0306 |
| VASP | r2scan+rvv10 (spin) | 500 | V4F16 | 11.940 | 8 | −170.87927 |  | 0.0228 |
| VASP | r2scan+rvv10 (spin) | 500 | V2F8 | 11.940 | 16 | −85.42981 |  | 0.0278 |
| VASP | r2scan+rvv10 (spin) | 500 | V4F16 | 11.940 | 8 | −170.90256 |  | 0.0377 |
| VASP | r2scan+rvv10 (spin) | 500 | V4F16 | 11.940 | 10 | −170.87144 |  | 0.0353 |
| VASP | r2scan+rvv10 (spin) | 500 | V2F8 | 11.940 | 16 | −85.43473 |  | 0.0121 |
| VASP | r2scan+rvv10 (spin) | 600 | V4F16 | 11.940 | 30 | −170.92324 | −0.016 | 0.0388 |
| VASP | r2scan+rvv10 (spin) | 500 | Sr1V1F6 | 12.629 | 12 | −81.25914 |  | 0.1935 |
| VASP | r2scan+rvv10 (spin) | 600 | Sr1V1F6 | 12.429 | 12 | −81.28409 | −0.035 | 0.0107 |
| VASP | r2scan+rvv10 (spin) | 600 | Sr1V1F6 | 12.429 | 60 | −81.28407 | 0.029 | 0.0108 |
| VASP | r2scan+rvv10 | 500 | Sr1V1F6 | 12.429 | 17 | −80.59653 |  | 0.1097 |
| VASP | r2scan+rvv10 (spin) | 500 | Sr1V1F6 | 12.429 | 17 | −81.26892 |  | 0.0099 |
| VASP | r2scan+rvv10 (spin) | 500 | Sr2V2F12 | 12.429 | 10 | −162.53605 |  | 0.0127 |
| VASP | r2scan+rvv10 (spin) | 500 | Sr2V2F12 | 12.429 | 24 | −162.54084 |  | 0.0145 |
| VASP | r2scan+rvv10 (spin) | 500 | Sr1V1F6 | 12.429 | 23 | −81.26947 |  | 0.0100 |
| VASP | r2scan+rvv10 (spin) | 600 | Sr1V1F6 | 12.429 | 38 | −81.28400 | 0.035 | 0.0108 |
| VASP | r2scan+rvv10 (spin) | 500 | Si12O26 | 24.976 | 4 | −353.94019 |  | 2.5350 |
| VASP | r2scan+rvv10 (spin) | 600 | Si12O26 | 21.129 | 4 | −354.52092 | −0.021 | 0.0390 |
| VASP | r2scan+rvv10 (spin) | 600 | Si12O26 | 21.042 | 4 | −354.51995 | 0.011 | 0.0049 |
| VASP | r2scan+rvv10 | 500 | Si12O26 | 21.042 | 4 | −350.93769 |  | 1.7569 |
| VASP | r2scan+rvv10 (spin) | 500 | Si12O26 | 21.042 | 4 | −354.55728 |  | 0.0166 |
| VASP | r2scan+rvv10 (spin) | 500 | Si12O26 | 21.042 | 4 | −354.55234 |  | 0.0203 |
| VASP | r2scan+rvv10 (spin) | 500 | Si12O26 | 21.042 | 4 | −354.55334 |  | 0.0164 |
| VASP | r2scan+rvv10 (spin) | 500 | Si12O26 | 21.042 | 4 | −354.55448 |  | 0.0165 |
| VASP | r2scan+rvv10 (spin) | 600 | Si12O26 | 21.042 | 13 | −354.52012 | −0.004 | 0.0047 |
| VASP | r2scan+rvv10 (spin) | 500 | Si12O26 | 24.976 | 7 | −353.94158 |  | 2.5230 |
| VASP | r2scan+rvv10 (spin) | 500 | Si12O26 | 24.976 | 7 | −353.94149 |  | 2.5224 |
| VASP | r2scan+rvv10 (spin) | 500 | Si12O26 | 24.976 | 7 | −353.94236 |  | 2.5099 |
| VASP | r2scan+rvv10 (spin) | 500 | Si12O26 | 24.976 | 7 | −353.94192 |  | 2.5092 |
| VASP | r2scan+rvv10 (spin) | 600 | Si12O26 | 21.154 | 4 | −354.51607 | −0.047 | 0.0248 |
| VASP | r2scan+rvv10 (spin) | 600 | Si12O26 | 20.982 | 4 | −354.51489 | 0.029 | 0.0106 |
| VASP | r2scan+rvv10 (spin) | 500 | Si10O16 | 19.037 | 7 | −242.55733 |  | 0.3786 |
| VASP | r2scan+rvv10 | 600 | Si10O16 | 17.396 | 6 | −242.94296 | −0.147 | 0.3952 |
| VASP | r2scan+rvv10 | 600 | Si10O16 | 17.240 | 7 | −242.96202 | 0.020 | 0.0247 |
| VASP | r2scan+rvv10 | 600 | Si10O16 | 17.240 | 26 | −242.96233 | 0.017 | 0.0245 |
| VASP | r2scan+rvv10 (spin) | 500 | Si3O6 | 12.652 | 13 | −88.07432 |  | 0.0494 |
| VASP | r2scan+rvv10 | 600 | Si3O6 | 12.206 | 7 | −88.09408 | −0.076 | 0.0245 |
| VASP | r2scan+rvv10 | 600 | Si3O6 | 12.206 | 27 | −88.09413 | −0.070 | 0.0245 |
| VASP | r2scan+rvv10 (spin) | 500 | Si3O6 | 12.651 | 13 | −88.07486 |  | 0.0478 |
| VASP | r2scan+rvv10 | 600 | Si3O6 | 12.202 | 7 | −88.09402 | −0.085 | 0.0251 |
| VASP | r2scan+rvv10 | 600 | Si3O6 | 12.202 | 27 | −88.09407 | −0.088 | 0.0248 |
| VASP | r2scan+rvv10 (spin) | 500 | Si6O12 | 12.727 | 9 | −176.09849 |  | 0.1143 |
| VASP | r2scan+rvv10 | 600 | Si6O12 | 12.127 | 9 | −176.16786 | 0.058 | 0.0093 |
| VASP | r2scan+rvv10 | 600 | Si6O12 | 12.127 | 35 | −176.16774 | 0.033 | 0.0099 |
| VASP | r2scan+rvv10 (spin) | 500 | V2F4O2 | 12.279 | 17 | −78.76924 |  | 0.4176 |
| VASP | r2scan+rvv10 (spin) | 600 | V2F4O2 | 11.636 | 17 | −78.82750 | −0.086 | 0.0103 |
| VASP | r2scan+rvv10 (spin) | 600 | V2F4O2 | 11.636 | 68 | −78.82804 | −0.034 | 0.0116 |
| VASP | r2scan+rvv10 | 500 | V2F4O2 | 11.636 | 33 | −77.73116 |  | 1.0411 |
| VASP | r2scan+rvv10 (spin) | 500 | V2F4O2 | 11.636 | 33 | −78.79813 |  | 0.0304 |
| VASP | r2scan+rvv10 (spin) | 500 | V2F4O2 | 11.636 | 33 | −78.64353 |  | 0.5582 |
| VASP | r2scan+rvv10 (spin) | 500 | V4F8O4 | 11.636 | 21 | −157.61360 |  | 0.0262 |
| VASP | r2scan+rvv10 (spin) | 500 | V2F4O2 | 11.636 | 36 | −78.79958 |  | 0.0300 |
| VASP | r2scan+rvv10 (spin) | 500 | V4F8O4 | 11.636 | 21 | −157.33129 |  | 0.5430 |
| VASP | r2scan+rvv10 (spin) | 500 | V4F8O4 | 11.636 | 31 | −157.45786 |  | 0.6728 |
| VASP | r2scan+rvv10 (spin) | 500 | V2F4O2 | 11.636 | 39 | −78.79863 |  | 0.0282 |
| VASP | r2scan+rvv10 (spin) | 500 | V4F8O4 | 11.636 | 31 | −157.43569 |  | 0.6859 |
| VASP | r2scan+rvv10 (spin) | 500 | V2F4O2 | 11.636 | 39 | −78.79791 |  | 0.0302 |
| VASP | r2scan+rvv10 (spin) | 600 | V4F8O4 | 11.690 | 16 | −157.52511 | 0.001 | 0.0197 |
| VASP | r2scan+rvv10 (spin) | 500 | Sr1Si1F6 | 11.633 | 12 | −75.91366 |  | 0.0373 |
| VASP | r2scan+rvv10 | 600 | Sr1Si1F6 | 11.436 | 12 | −75.90782 | −0.014 | 0.0005 |
| VASP | r2scan+rvv10 | 600 | Sr1Si1F6 | 11.436 | 38 | −75.90761 | −0.099 | 0.0005 |
| VASP | r2scan+rvv10 (spin) | 500 | V2O1F5 | 12.593 | 17 | −76.80735 |  | 0.2103 |
| VASP | r2scan+rvv10 (spin) | 600 | V2O1F5 | 11.762 | 23 | −76.88983 | −0.156 | 0.0308 |
| VASP | r2scan+rvv10 | 500 | V2O1F5 | 11.762 | 46 | −75.21485 |  | 0.4088 |
| VASP | r2scan+rvv10 (spin) | 500 | V2O1F5 | 11.762 | 46 | −76.86349 |  | 0.0245 |
| VASP | r2scan+rvv10 (spin) | 500 | V2O1F5 | 11.762 | 46 | −76.48434 |  | 0.2875 |
| VASP | r2scan+rvv10 (spin) | 500 | V4O2F10 | 11.762 | 25 | −152.96040 |  | 0.3934 |
| VASP | r2scan+rvv10 (spin) | 500 | V2O1F5 | 11.762 | 45 | −76.86317 |  | 0.0233 |
| VASP | r2scan+rvv10 (spin) | 500 | V4O2F10 | 11.762 | 25 | −153.69578 |  | 0.0439 |
| VASP | r2scan+rvv10 (spin) | 500 | V4O2F10 | 11.762 | 37 | −153.70034 |  | 0.0713 |
| VASP | r2scan+rvv10 (spin) | 500 | V2O1F5 | 11.762 | 46 | −76.86065 |  | 0.0245 |
| VASP | r2scan+rvv10 (spin) | 500 | V4O2F10 | 11.762 | 25 | −153.71213 |  | 0.0477 |
| VASP | r2scan+rvv10 (spin) | 500 | V4O2F10 | 11.762 | 23 | −153.70921 |  | 0.0859 |
| VASP | r2scan+rvv10 (spin) | 500 | V4O2F10 | 11.762 | 25 | −152.97833 |  | 0.3263 |
| VASP | r2scan+rvv10 (spin) | 600 | V2O1F5 | 11.762 | 150 | −76.88871 | −0.121 | 0.0327 |
| VASP | r2scan+rvv10 (spin) | 500 | V2Sr1O2F8 | 15.479 | 12 | −127.53255 |  | 1.2528 |
| VASP | r2scan+rvv10 | 600 | V2Sr1O2F8 | 14.248 | 8 | −127.69562 | −0.053 | 0.0111 |
| VASP | r2scan+rvv10 | 600 | V2Sr1O2F8 | 14.192 | 8 | −127.69622 | 0.018 | 0.0102 |
| VASP | r2scan+rvv10 | 600 | V2Sr1O2F8 | 14.192 | 42 | −127.69661 | 0.026 | 0.0093 |
